# Charges and bonding: Na4Tl2Zn12Ag3Hg3Au36, polymorph S1779

Calculated with VASP (r²SCAN+rVV10 and r²SCAN).

The nominal charges in Na4Tl2Zn12Ag3Hg3Au36 are Na +1, Tl +1, Zn +2, Ag +1, Hg +1 and Au -1.

Charges and bonding of Na4Tl2Zn12Ag3Hg3Au36 in polymorph S1779
Structure: S1779 (P1), 60 atoms
Method: Bader basins of the density in r²SCAN with rVV10, by critic2

Bader charges (e) and basin volumes (Å³), as each element's mean (± is the change with lighter settings, and at least 0.01)
Na: +0.80 ± 0.01, nominal charge +1, volume 7.4
Tl: +0.37 ± 0.01, nominal charge +1, volume 20.0, sites from +0.35 to +0.39
Zn: +0.65 ± 0.01, nominal charge +2, volume 10.9, sites from +0.64 to +0.66
Ag: +0.22 ± 0.01, nominal charge +1, volume 16.2, sites from +0.20 to +0.25
Hg: +0.15 ± 0.01, nominal charge +1, volume 19.1
Au: -0.36 ± 0.01, nominal charge -1, volume 19.9, sites from -0.45 to -0.21
Nominal charges are assumed with the formula, for every polymorph alike, and need not be this structure's oxidation states

Hirshfeld charges (e), as each element's mean
Na -0.01, Tl -0.04, Zn +0.05, Ag +0.03, Hg +0.10, Au -0.02

Least density on the line between neighbours (e/Å³), as a mean, with their mean distance and the ELF there
Zn–Au: 0.28 at 2.70 Å, ELF 0.22
Au–Au: 0.25 at 2.97 Å, ELF 0.20
Hg–Au: 0.24 at 2.98 Å, ELF 0.18
Hg–Hg: 0.23 at 2.97 Å, ELF 0.17
Tl–Au: 0.23 at 3.01 Å, ELF 0.19
Ag–Au: 0.22 at 2.94 Å, ELF 0.15
Ag–Hg: 0.21 at 2.94 Å, ELF 0.14
Tl–Ag: 0.21 at 2.96 Å, ELF 0.15

Range of the smooth density's electrostatic energy at the nuclei, among each element's sites (eV; not core levels: no exchange, correlation or one-centre terms)
Na 0.22, Tl 0.02, Zn 0.05, Ag 0.07, Hg 0.02, Au 0.52

Wall time and hardware
Rough PBE steps, only to start the orbitals (for the charges), in VASP at 600 eV, 60 atoms of S1779 (P1), 26 k-points, 556 bands: 7880 s on 16 CPU cores (AMD EPYC)
r²SCAN+rVV10, self-consistent (for the charges), in VASP at 600 eV, 60 atoms of S1779 (P1), 26 k-points, 556 bands: 5290 s on 16 CPU cores (AMD EPYC)
r²SCAN+rVV10, ELF of converged orbitals (for the charges), in VASP at 600 eV, 60 atoms of S1779 (P1), 26 k-points, 556 bands: 84 s on 16 CPU cores (AMD EPYC)
Rough PBE steps, only to start the orbitals (for the charges' error bars), in VASP at 500 eV, 60 atoms of S1779 (P1), 10 k-points, 556 bands: 1425 s on 16 CPU cores (AMD EPYC)
r²SCAN, self-consistent (for the charges' error bars), in VASP at 500 eV, 60 atoms of S1779 (P1), 10 k-points, 556 bands: 1334 s on 16 CPU cores (AMD EPYC)
Bader basins in critic2, 60 atoms of S1779 (P1), grid 160×180×200: 23.0 s with 16 CPU threads (AMD EPYC)
Hirshfeld charges in critic2, 60 atoms of S1779 (P1), grid 160×180×200: 49.0 s with 16 CPU threads (AMD EPYC)
